# A search under pressure: Ba5MgZnFeAgBr18

DFT here is VASP in r²SCAN+rVV10.

P1 at 12 GPa, as DFT relaxed it:
P1; a 6.824, b 8.604, c 12.515, α 72.2, β 74.4, γ 66.8
Ba 0.459 0.165 0.352
Ba 0.118 0.479 0.701
Ba 0.171 0.757 0.319
Ba 0.836 0.118 0.635
Ba 0.789 0.816 0.032
Mg 0.636 0.632 0.509
Zn 0.995 0.295 0.156
Fe 0.322 0.946 0.841
Ag 0.502 0.443 0.998
Br 0.305 0.097 0.638
Br 0.100 0.530 0.181
Br 0.874 0.056 0.159
Br 0.227 0.688 0.853
Br 0.598 0.474 0.207
Br 0.433 0.186 0.848
Br 0.765 0.864 0.512
Br 0.612 0.789 0.303
Br 0.392 0.158 0.109
Br 0.913 0.442 0.963
Br 0.011 0.142 0.363
Br 0.718 0.799 0.791
Br 0.026 0.445 0.468
Br 0.513 0.404 0.488
Br 0.937 0.117 0.872
Br 0.332 0.826 0.041
Br 0.243 0.798 0.558
Br 0.659 0.476 0.713
Ba has 10 or 11 Br at 3.04–3.68 Å; Mg has 6 Br at 2.49–2.54 Å; Zn has 6 Br at 2.46–2.54 Å; Fe has 6 Br at 2.41–2.50 Å; Ag has 6 Br at 2.70–3.20 Å.

VASP's OSZICAR for P1 at 12 GPa, and the stress from its OUTCAR, to which the script adds a correction for the finite basis (the Pulay stress):
       N       E                     dE             d eps       ncg     rms          rms(c)
DAV:   1     0.372774851795E+04    0.37277E+04   -0.93218E+04  8864   0.198E+03
DAV:   2     0.493528062989E+03   -0.32342E+04   -0.30885E+04 12460   0.739E+02
DAV:   3    -0.348577947088E+03   -0.84211E+03   -0.80003E+03 16548   0.443E+02
DAV:   4    -0.502457620891E+03   -0.15388E+03   -0.14560E+03 16464   0.202E+02
DAV:   5    -0.523649913478E+03   -0.21192E+02   -0.19866E+02 16568   0.702E+01
DAV:   6    -0.527341250724E+03   -0.36913E+01   -0.35212E+01 16456   0.224E+01    0.252E+01
DAV:   7    -0.463218156107E+03    0.64123E+02   -0.67613E+01 15688   0.964E+01    0.126E+01
DAV:   8    -0.462643307315E+03    0.57485E+00   -0.10246E+01 16272   0.421E+01    0.101E+01
DAV:   9    -0.462501093292E+03    0.14221E+00   -0.22976E+00 16200   0.144E+01    0.869E+00
DAV:  10    -0.462160839632E+03    0.34025E+00   -0.15499E+00 14616   0.820E+00    0.466E+00
DAV:  11    -0.462268325194E+03   -0.10749E+00   -0.80728E-01 15688   0.482E+00    0.228E+00
DAV:  12    -0.462267731717E+03    0.59348E-03   -0.10467E-01 15640   0.387E+00    0.148E+00
DAV:  13    -0.462266969803E+03    0.76191E-03   -0.19818E-02 16440   0.117E+00    0.742E-01
DAV:  14    -0.462263952387E+03    0.30174E-02   -0.19705E-02 15752   0.173E+00    0.224E-01
DAV:  15    -0.462264613755E+03   -0.66137E-03   -0.53718E-03 15648   0.594E-01    0.148E-01
DAV:  16    -0.462264480173E+03    0.13358E-03   -0.62232E-04 16408   0.421E-01    0.533E-02
DAV:  17    -0.462264441688E+03    0.38484E-04   -0.19080E-04 15192   0.103E-01    0.472E-02
DAV:  18    -0.462264435337E+03    0.63515E-05   -0.23996E-05  8872   0.788E-02
   1 F= -.46226444E+03 E0= -.46226444E+03  d E =-.867140E-30  mag=     5.0000
  in kB     116.00218   119.03050   119.88548    -0.00823     0.45597     0.19512
  external pressure =      118.31 kB  Pullay stress =        0.00 kB

P2 at 12 GPa, as DFT relaxed it:
P1; a 6.794, b 8.615, c 12.508, α 72.6, β 74.8, γ 67.0
Ba 0.504 0.433 0.978
Ba 0.126 0.468 0.701
Ba 0.173 0.762 0.314
Ba 0.832 0.109 0.639
Ba 0.786 0.831 0.022
Mg 0.630 0.648 0.500
Zn 0.320 0.954 0.830
Fe 0.980 0.287 0.181
Ag 0.453 0.159 0.354
Br 0.294 0.106 0.633
Br 0.090 0.528 0.181
Br 0.870 0.060 0.160
Br 0.187 0.728 0.828
Br 0.585 0.431 0.223
Br 0.444 0.178 0.853
Br 0.732 0.912 0.483
Br 0.624 0.774 0.291
Br 0.367 0.127 0.129
Br 0.959 0.442 0.977
Br 0.052 0.150 0.372
Br 0.710 0.784 0.787
Br 0.021 0.468 0.468
Br 0.524 0.399 0.488
Br 0.932 0.139 0.876
Br 0.341 0.802 0.040
Br 0.227 0.793 0.550
Br 0.650 0.483 0.705
Ba has 10 or 11 Br at 3.05–3.68 Å; Mg has 6 Br at 2.50–2.57 Å; Zn has 6 Br at 2.44–2.57 Å; Fe has 6 Br at 2.41–2.51 Å; Ag has 4 Br at 2.66–3.13 Å.

VASP's OSZICAR for P2 at 12 GPa, and the stress from its OUTCAR, to which the script adds a correction for the finite basis (the Pulay stress):
       N       E                     dE             d eps       ncg     rms          rms(c)
DAV:   1     0.371658983139E+04    0.37166E+04   -0.93310E+04  8908   0.198E+03
DAV:   2     0.493859272856E+03   -0.32227E+04   -0.30812E+04 12428   0.739E+02
DAV:   3    -0.348297301690E+03   -0.84216E+03   -0.79921E+03 16536   0.442E+02
DAV:   4    -0.502606059980E+03   -0.15431E+03   -0.14562E+03 16448   0.204E+02
DAV:   5    -0.523892872626E+03   -0.21287E+02   -0.20108E+02 16576   0.713E+01
DAV:   6    -0.527583650050E+03   -0.36908E+01   -0.35252E+01 16448   0.223E+01    0.257E+01
DAV:   7    -0.463224530786E+03    0.64359E+02   -0.70108E+01 15864   0.982E+01    0.125E+01
DAV:   8    -0.462729499704E+03    0.49503E+00   -0.97892E+00 16216   0.354E+01    0.102E+01
DAV:   9    -0.462507132612E+03    0.22237E+00   -0.22712E+00 15976   0.121E+01    0.863E+00
DAV:  10    -0.462167545679E+03    0.33959E+00   -0.16453E+00 14656   0.790E+00    0.435E+00
DAV:  11    -0.462282792098E+03   -0.11525E+00   -0.77194E-01 15816   0.493E+00    0.218E+00
DAV:  12    -0.462280853057E+03    0.19390E-02   -0.75083E-02 15888   0.316E+00    0.150E+00
DAV:  13    -0.462281048459E+03   -0.19540E-03   -0.18235E-02 16264   0.111E+00    0.715E-01
DAV:  14    -0.462277420219E+03    0.36282E-02   -0.23214E-02 15552   0.188E+00    0.261E-01
DAV:  15    -0.462278079433E+03   -0.65921E-03   -0.63766E-03 15520   0.755E-01    0.145E-01
DAV:  16    -0.462277963837E+03    0.11560E-03   -0.59865E-04 16448   0.357E-01    0.605E-02
DAV:  17    -0.462277916432E+03    0.47405E-04   -0.16838E-04 14608   0.601E-02    0.463E-02
DAV:  18    -0.462277911127E+03    0.53058E-05   -0.28761E-05  9208   0.781E-02
   1 F= -.46227791E+03 E0= -.46227791E+03  d E =-.974465E-11  mag=     5.0000
  in kB     114.72063   118.10221   118.97337    -0.03194     0.35850     0.22245
  external pressure =      117.27 kB  Pullay stress =        0.00 kB

S657 at 12 GPa, as DFT relaxed it:
P1; a 8.597, b 8.604, c 8.615, α 86.7, β 86.6, γ 86.2
Ba 0.843 0.861 0.855
Ba 0.668 0.357 0.006
Ba 0.345 0.006 0.678
Ba 0.181 0.184 0.177
Ba 0.002 0.692 0.342
Mg 0.259 0.591 0.923
Zn 0.584 0.936 0.270
Fe 0.918 0.282 0.586
Ag 0.512 0.544 0.527
Br 0.836 0.061 0.163
Br 0.690 0.154 0.695
Br 0.044 0.173 0.833
Br 0.483 0.047 0.011
Br 0.379 0.366 0.771
Br 0.826 0.515 0.713
Br 0.509 0.710 0.827
Br 0.354 0.794 0.379
Br 0.706 0.829 0.513
Br 0.135 0.711 0.685
Br 0.032 0.031 0.481
Br 0.477 0.176 0.381
Br 0.158 0.388 0.480
Br 0.007 0.485 0.045
Br 0.371 0.489 0.172
Br 0.769 0.396 0.369
Br 0.695 0.700 0.148
Br 0.159 0.848 0.042
Ba has 9 to 11 Br at 3.04–3.66 Å; Mg has 6 Br at 2.49–2.57 Å; Zn has 6 Br at 2.43–2.58 Å; Fe has 6 Br at 2.41–2.55 Å; Ag has 6 Br at 2.76–3.21 Å.

VASP's OSZICAR for S657 at 12 GPa, and the stress from its OUTCAR, to which the script adds a correction for the finite basis (the Pulay stress):
       N       E                     dE             d eps       ncg     rms          rms(c)
DAV:   1     0.370023072669E+04    0.37002E+04   -0.93451E+04  8936   0.198E+03
DAV:   2     0.485544186626E+03   -0.32147E+04   -0.30706E+04 12424   0.737E+02
DAV:   3    -0.349516831561E+03   -0.83506E+03   -0.79289E+03 16532   0.442E+02
DAV:   4    -0.502852888519E+03   -0.15334E+03   -0.14494E+03 16440   0.204E+02
DAV:   5    -0.523755819436E+03   -0.20903E+02   -0.19671E+02 16544   0.698E+01
DAV:   6    -0.527398674896E+03   -0.36429E+01   -0.34782E+01 16488   0.222E+01    0.255E+01
DAV:   7    -0.463044779093E+03    0.64354E+02   -0.68623E+01 15752   0.980E+01    0.126E+01
DAV:   8    -0.462521573524E+03    0.52321E+00   -0.10585E+01 16272   0.402E+01    0.102E+01
DAV:   9    -0.462362528921E+03    0.15904E+00   -0.23651E+00 16248   0.164E+01    0.871E+00
DAV:  10    -0.462041735517E+03    0.32079E+00   -0.15144E+00 14920   0.741E+00    0.480E+00
DAV:  11    -0.462149735088E+03   -0.10800E+00   -0.74431E-01 15736   0.470E+00    0.234E+00
DAV:  12    -0.462147342187E+03    0.23929E-02   -0.85481E-02 15696   0.389E+00    0.154E+00
DAV:  13    -0.462148937465E+03   -0.15953E-02   -0.19982E-02 16288   0.116E+00    0.715E-01
DAV:  14    -0.462146739708E+03    0.21978E-02   -0.17537E-02 15888   0.188E+00    0.223E-01
DAV:  15    -0.462147331966E+03   -0.59226E-03   -0.51192E-03 15560   0.565E-01    0.142E-01
DAV:  16    -0.462147167339E+03    0.16463E-03   -0.73728E-04 16328   0.511E-01    0.497E-02
DAV:  17    -0.462147158112E+03    0.92272E-05   -0.15921E-04 14192   0.130E-01    0.432E-02
DAV:  18    -0.462147152971E+03    0.51411E-05   -0.29611E-05  9312   0.760E-02
   1 F= -.46214715E+03 E0= -.46214715E+03  d E =-.771144E-60  mag=     5.0000
  in kB     118.86910   118.82715   118.80203     0.06039     0.03607     0.06180
  external pressure =      118.83 kB  Pullay stress =        0.00 kB

AgBr at 12 GPa, as DFT relaxed it:
P21/m; a 3.714, b 3.984, c 5.390, α 90.0, β 103.2, γ 90.0
Ag 2e 0.878 0.750 0.312
Br 2e 0.663 0.750 0.780
Ag has 6 Br at 2.74–2.81 Å.

VASP's OSZICAR for AgBr at 12 GPa, and the stress from its OUTCAR, to which the script adds a correction for the finite basis (the Pulay stress):
       N       E                     dE             d eps       ncg     rms          rms(c)
DAV:   1    -0.649267657793E+02   -0.64927E+02   -0.10944E+00  7600   0.124E+01    0.129E+00
DAV:   2    -0.649021624120E+02    0.24603E-01   -0.11299E-01  8680   0.620E+00    0.654E-01
DAV:   3    -0.649010010697E+02    0.11613E-02   -0.12647E-02  7960   0.912E-01    0.286E-01
DAV:   4    -0.649007489483E+02    0.25212E-03   -0.20478E-03  8056   0.884E-01    0.770E-02
DAV:   5    -0.649006793626E+02    0.69586E-04   -0.51971E-04  8712   0.396E-01    0.211E-02
DAV:   6    -0.649006821186E+02   -0.27560E-05   -0.38250E-05  6096   0.418E-02    0.103E-02
DAV:   7    -0.649006804073E+02    0.17113E-05   -0.23663E-06  5480   0.209E-02    0.596E-03
DAV:   8    -0.649006833579E+02   -0.29506E-05   -0.53625E-07  3856   0.151E-02    0.115E-03
DAV:   9    -0.649006836662E+02   -0.30838E-06   -0.69226E-07  3552   0.832E-03
   1 F= -.64900684E+02 E0= -.64900684E+02  d E =-.690370E-42
  in kB     113.55835   113.89670   116.21939     0.00000     0.00000    -0.24103
  external pressure =      114.56 kB  Pullay stress =        0.00 kB

BaZnBr4 at 12 GPa, as DFT relaxed it:
P21/c; a 6.244, b 9.707, c 10.901, α 90.0, β 121.7, γ 90.0
Ba 4e 0.596 0.113 0.366
Zn 4e 0.026 0.449 0.346
Br 4e 0.673 0.188 0.672
Br 4e 0.113 0.405 0.892
Br 4e 0.596 0.907 0.141
Br 4e 0.931 0.659 0.430
Ba has 10 Br at 3.05–3.42 Å; Zn has 5 Br at 2.33–2.66 Å.

VASP's OSZICAR for BaZnBr4 at 12 GPa, and the stress from its OUTCAR, to which the script adds a correction for the finite basis (the Pulay stress):
       N       E                     dE             d eps       ncg     rms          rms(c)
DAV:   1    -0.390333234478E+03   -0.39033E+03   -0.89587E+00  5800   0.447E+01    0.300E+00
DAV:   2    -0.390086348136E+03    0.24689E+00   -0.19943E+00  5712   0.287E+01    0.922E-01
DAV:   3    -0.390083764201E+03    0.25839E-02   -0.88468E-02  6232   0.279E+00    0.508E-01
DAV:   4    -0.390081438595E+03    0.23256E-02   -0.33488E-02  6680   0.938E-01    0.197E-01
DAV:   5    -0.390081848117E+03   -0.40952E-03   -0.64986E-03  6016   0.113E+00    0.978E-02
DAV:   6    -0.390081730654E+03    0.11746E-03   -0.79249E-04  5824   0.573E-01    0.301E-02
DAV:   7    -0.390081672933E+03    0.57722E-04   -0.17009E-04  6048   0.142E-01    0.128E-02
DAV:   8    -0.390081670901E+03    0.20315E-05   -0.97810E-06  3080   0.654E-02
   1 F= -.39008167E+03 E0= -.39008167E+03  d E =-.427239E-17
  in kB     116.97137   120.30933   120.09442     0.00000     0.00000     0.22368
  external pressure =      119.13 kB  Pullay stress =        0.00 kB

FeBr3 at 12 GPa, as DFT relaxed it:
R-3; a 5.932, b 5.932, c 16.508, α 90.0, β 90.0, γ 120.0
Fe 6c 0.000 0.000 0.333
Br 18f 0.000 0.673 0.087
Fe has 6 Br at 2.46 Å.

VASP's OSZICAR for FeBr3 at 12 GPa, and the stress from its OUTCAR, to which the script adds a correction for the finite basis (the Pulay stress):
       N       E                     dE             d eps       ncg     rms          rms(c)
DAV:   1     0.894919490059E+03    0.89492E+03   -0.40762E+04 16268   0.257E+03
DAV:   2     0.319814582803E+00   -0.89460E+03   -0.84398E+03 15806   0.933E+02
DAV:   3    -0.135529572072E+03   -0.13585E+03   -0.13129E+03 17104   0.407E+02
DAV:   4    -0.144554303252E+03   -0.90247E+01   -0.89291E+01 16632   0.107E+02
DAV:   5    -0.144898694447E+03   -0.34439E+00   -0.34207E+00 16296   0.150E+01
DAV:   6    -0.144914704248E+03   -0.16010E-01   -0.15940E-01 15240   0.347E+00    0.263E+01
DAV:   7    -0.113457104001E+03    0.31458E+02   -0.42811E+01 15104   0.220E+02    0.124E+01
DAV:   8    -0.112990373397E+03    0.46673E+00   -0.90277E+00 17200   0.128E+02    0.135E+01
DAV:   9    -0.112973225368E+03    0.17148E-01   -0.13497E+00 15308   0.477E+01    0.110E+01
DAV:  10    -0.112928431290E+03    0.44794E-01   -0.10704E-01 15984   0.554E+00    0.998E+00
DAV:  11    -0.113009279938E+03   -0.80849E-01   -0.77262E-01 13636   0.139E+01    0.502E+00
DAV:  12    -0.112928832114E+03    0.80448E-01   -0.20262E-01 15496   0.252E+01    0.230E+00
DAV:  13    -0.112933857869E+03   -0.50258E-02   -0.41851E-02 16544   0.339E+00    0.122E+00
DAV:  14    -0.112936751255E+03   -0.28934E-02   -0.33691E-03 15856   0.197E+00    0.556E-01
DAV:  15    -0.112936429421E+03    0.32183E-03   -0.45184E-03 16460   0.522E+00    0.408E-01
DAV:  16    -0.112935849364E+03    0.58006E-03   -0.15347E-03 15824   0.147E+00    0.187E-01
DAV:  17    -0.112935702076E+03    0.14729E-03   -0.93022E-04 16568   0.163E+00    0.688E-02
DAV:  18    -0.112935737756E+03   -0.35680E-04   -0.23855E-04 13384   0.156E-01    0.647E-02
DAV:  19    -0.112935746471E+03   -0.87148E-05   -0.26846E-06  6888   0.129E-01    0.645E-02
DAV:  20    -0.112935735271E+03    0.11200E-04   -0.25553E-05 11368   0.297E-01    0.275E-02
DAV:  21    -0.112935734062E+03    0.12097E-05   -0.92993E-06  8808   0.802E-02
   1 F= -.11293573E+03 E0= -.11293573E+03  d E =-.143787E-13  mag=    10.0012
  in kB     113.24064   113.24064   113.91279    -0.00015    -0.00000    -0.00000
  external pressure =      113.46 kB  Pullay stress =        0.00 kB

BaBr2 at 12 GPa, as DFT relaxed it:
Pnma; a 6.689, b 4.935, c 9.467, α 90.0, β 90.0, γ 90.0
Ba 4c 0.217 0.250 0.388
Br 4c 0.046 0.250 0.709
Br 4c 0.324 0.750 0.564
Ba has 10 Br at 3.06–3.65 Å.

VASP's OSZICAR for BaBr2 at 12 GPa, and the stress from its OUTCAR, to which the script adds a correction for the finite basis (the Pulay stress):
       N       E                     dE             d eps       ncg     rms          rms(c)
DAV:   1    -0.241716303295E+03   -0.24172E+03   -0.36350E+00  2824   0.937E+00    0.137E+00
DAV:   2    -0.241706937877E+03    0.93654E-02   -0.27371E-01  3920   0.308E+00    0.965E-01
DAV:   3    -0.241685156322E+03    0.21782E-01   -0.17016E-01  3336   0.146E+00    0.286E-01
DAV:   4    -0.241684314700E+03    0.84162E-03   -0.30636E-02  3360   0.787E-01    0.189E-01
DAV:   5    -0.241684915964E+03   -0.60126E-03   -0.11568E-03  3664   0.176E-01    0.114E-01
DAV:   6    -0.241684497709E+03    0.41826E-03   -0.14327E-03  3296   0.137E-01    0.178E-02
DAV:   7    -0.241684534614E+03   -0.36905E-04   -0.25274E-04  3272   0.618E-02    0.213E-02
DAV:   8    -0.241684532808E+03    0.18050E-05   -0.14825E-05  2760   0.179E-02
   1 F= -.24168453E+03 E0= -.24168453E+03  d E =-.563420E-19
  in kB     119.59193   119.91936   119.88152     0.00000     0.00000     0.00000
  external pressure =      119.80 kB  Pullay stress =        0.00 kB

MgBr2 at 12 GPa, as DFT relaxed it:
P-3m1; a 3.573, b 3.573, c 5.593, α 90.0, β 90.0, γ 120.0
Mg 1a 0.000 0.000 0.000
Br 2d 0.333 0.667 0.267
Mg has 6 Br at 2.55 Å.

VASP's OSZICAR for MgBr2 at 12 GPa, and the stress from its OUTCAR, to which the script adds a correction for the finite basis (the Pulay stress):
       N       E                     dE             d eps       ncg     rms          rms(c)
DAV:   1    -0.348293966187E+02   -0.34829E+02   -0.71352E-01  2304   0.278E+00    0.395E-01
DAV:   2    -0.348232898812E+02    0.61067E-02   -0.23565E-02  3152   0.500E-01    0.201E-01
DAV:   3    -0.348221533494E+02    0.11365E-02   -0.77268E-03  2832   0.226E-01    0.735E-02
DAV:   4    -0.348221898923E+02   -0.36543E-04   -0.36286E-04  2672   0.674E-02    0.291E-02
DAV:   5    -0.348221957725E+02   -0.58802E-05   -0.55269E-05  3072   0.277E-02    0.710E-03
DAV:   6    -0.348221942262E+02    0.15463E-05   -0.46378E-06  2656   0.608E-03    0.168E-03
DAV:   7    -0.348221943840E+02   -0.15777E-06   -0.33773E-07  2224   0.231E-03
   1 F= -.34822194E+02 E0= -.34822194E+02  d E =-.753039E-19
  in kB     119.54694   119.54694   119.79009     0.00000     0.00000    -0.00000
  external pressure =      119.63 kB  Pullay stress =        0.00 kB
